# Thermal conductivity of the lattice: Sr3Y13Al4, polymorph S10

Sr3Y13Al4 is treated as an alloy, with no charges.

Thermal conductivity of the lattice of polymorph S10, from three-phonon and isotope scattering in the learned potential (phono3py, relaxation times, with the terms between branches)
| T (K) | Mean over directions (W/(m K)) | Share from coherence between branches |
| --- | --- | --- |
| 100 | 2.03 | 13% |
| 200 | 1.24 | 28% |
| 300 | 0.976 | 38% |
| 600 | 0.693 | 56% |
| 900 | 0.585 | 66% |

At 300 K, in W/(m K)
| Mean | Error bar | Along a | Along b | Along c | Mean with 30 nm grains |
| --- | --- | --- | --- | --- | --- |
| 1.0 | ±0.3 | 1.78 | 0.826 | 0.404 | 0.874 |

Sources of the error bar of S10, added in quadrature
| Source | Arithmetic | Change (W/(m K)) |
| --- | --- | --- |
| Mesh, carried on to an endless one | (0.976 − 0.881)/(∛(66/32) − 1) | 0.348 |
| Range of the constants | 0.912 − 0.881 | 0.031 |

The conductivity of S10 by mesh, at 300 K in W/(m K)
| Run | Wave vectors | Of those, on the line through Γ along the cell's longest repeat | Along that repeat | Along a | Along b | Along c | Mean | Largest share of the particle part in one mode and its images |
| --- | --- | --- | --- | --- | --- | --- | --- | --- |
| Main | 66 | 1 | 0.403 | 1.78 | 0.826 | 0.404 | 0.976 | 1% |
| Second run | 108 | 3 | 0.526 | 1.50 | 0.847 | 0.526 | 0.938 | 4% |

Diffusivity κ/C and effusivity √(κC) of S10, from the mean conductivity and the harmonic heat capacity
| T (K) | κ (W/(m K)) | C (MJ/(m³ K)) | Diffusivity (mm²/s) | Effusivity (W √s/(m² K)) |
| --- | --- | --- | --- | --- |
| 100 | 2.03 | 0.990 | 2.05 | 1420 |
| 300 | 0.976 | 1.27 | 0.768 | 1110 |
| 600 | 0.693 | 1.31 | 0.530 | 950 |

The modes of S10 at 300 K, with medians weighted by the heat carried as particles
| Median frequency (THz) | Speed (km/s) | Lifetime (ps) | Mean free path (nm) |
| --- | --- | --- | --- |
| 1.9 | 1.23 | 3.8 | 4.2 |

Anharmonicity of S10
| T (K) | Width ÷ frequency, capped at 100%, mean by heat capacity | Heat capacity in overdamped modes | Anharmonic share of the rms force |
| --- | --- | --- | --- |
| 100 | 0.7% | 0.0% | 13% |
| 300 | 2.0% | 0.0% | 20% |
| 600 | 4.0% | 0.0% | 28% |

Limits and warnings
The bar is the mean's alone, and covers the mesh and the range of the third-order constants, but those constants weren't tested against DFT for S10. It doesn't cover the harmonic supercell's size, four-phonon scattering, the shift of frequencies with temperature or defects, which may matter more.

This is the lattice's part alone. If it is a metal, as in the DFT that relaxed it, the electrons carry heat too and scatter the phonons, and both are left out.
With the force constants interpolated between the supercell's own wave vectors, S10 has imaginary modes down to 0.60i THz, which are left out of any sum that meets them. At q = (0, 1/2, 0) in the conventional cell's reciprocal axes, interpolation gives 0.60i THz, and a supercell that holds that wave vector gives 0.60i THz. So the structure may distort when cold, and values that hang on the lowest modes are unsure.
The values are for a perfect crystal, and assume that the phase survives at each temperature.

Wall time and hardware
The test of anharmonicity, the third-order constants and phono3py's three runs, in the learned potential, for S10 (60 atoms in the cell): 2,073 s on one H100 and 20 CPU cores, both shared with up to five other calculations.


Further known sources of error: the mesh of k-points or wave vectors.
